# Searches of neighbouring compositions: Co12PbO19

DFT here is VASP in r²SCAN+rVV10. “The potential” is a learned interatomic potential.

The lowest of them:
P-1; a 5.716, b 8.550, c 9.066, α 66.1, β 80.8, γ 80.2
Co 2i 0.080 0.574 0.595
Co 2i 0.994 0.759 0.761
Co 2i 0.753 0.994 0.497
Co 2i 0.253 0.500 0.000
Co 2i 0.581 0.559 0.612
Co 2i 0.494 0.760 0.764
Pb 2i 0.091 0.230 0.867
Pb 2i 0.636 0.138 0.765
O 2i 0.965 0.491 0.145
O 2i 0.217 0.247 0.384
O 2i 0.869 0.374 0.643
O 2i 0.954 0.999 0.644
O 2i 0.793 0.254 0.093
O 2i 0.469 0.482 0.144
O 2i 0.719 0.240 0.386
O 2i 0.369 0.380 0.635
O 2i 0.472 0.002 0.642
O 2i 0.286 0.254 0.093
Co has 6 O at 1.87–2.22 Å; Pb has 4 or 5 O at 2.29–2.58 Å.

The lowest of them:
P1; a 4.851, b 5.274, c 7.237, α 108.5, β 99.6, γ 103.2
Co 0.190 0.239 0.532
Co 0.901 0.620 0.410
Co 0.499 0.810 0.607
Co 0.098 0.002 0.817
Co 0.758 0.476 0.899
Co 0.296 0.421 0.204
Pb 0.531 0.965 0.112
O 0.260 0.774 0.357
O 0.433 0.151 0.740
O 0.142 0.644 0.652
O 0.960 0.265 0.283
O 0.736 0.818 0.855
O 0.866 0.965 0.567
O 0.092 0.365 0.951
O 0.535 0.459 0.456
O 0.652 0.609 0.165
Co has 4 to 6 O at 1.83–2.12 Å; Pb has 3 O at 2.18–2.25 Å.

The lowest of them:
R3m; a 5.650, b 5.650, c 20.341, α 90.0, β 90.0, γ 120.0
Co 9b 0.500 0.500 0.100
Co 3a 0.333 0.667 0.249
Co 3a 0.000 0.000 0.195
Co 3a 0.000 0.000 0.319
Co 3a 0.000 0.000 0.032
Pb 3a 0.667 0.333 0.234
O 9b 0.825 0.649 0.151
O 9b 0.145 0.855 0.257
O 3a 0.667 0.333 0.051
O 9b 0.188 0.375 0.046
O 3a 0.333 0.667 0.149
Co has 3 to 6 O at 1.84–2.03 Å; Pb has 3 O at 2.29 Å; Co–Pb contacts of 2.67 Å.

The lowest states of the two searches for Co8PbO12, in the potential:
group  atoms  Å³/atom  meV/atom
Imma      42     9.92       0.0
Imma      42     9.92       0.0
C2/m      42     9.95       1.1
C2/m      42     9.95       1.1
Cm        42     9.92       2.1
Cm        42     9.92       2.1
P1        42     9.95       2.8
P1        42     9.96       2.9
C2/m      42     9.94       3.4
C2/m      42     9.94       3.4
Cm        42    10.03       4.1
Cm        42    10.03       4.1

The lowest of them:
Imma; a 5.787, b 17.518, c 8.218, α 90.0, β 90.0, γ 90.0
Co 8h 0.500 0.663 0.508
Co 8g 0.750 0.576 0.250
Co 4c 0.750 0.750 0.750
Co 8h 0.000 0.917 0.624
Co 4a 0.500 0.000 0.500
Pb 4e 0.500 0.750 0.134
O 8h 0.000 0.505 0.232
O 8h 0.000 0.645 0.223
O 16j 0.224 0.580 0.013
O 8h 0.000 0.676 0.757
O 8i 0.798 0.750 0.975
Co has 4 or 6 O at 1.87–1.96 Å; Pb has 4 O at 2.16–2.19 Å.

The lowest states of the two searches for Co9PbO13, in the potential:
group  atoms  Å³/atom  meV/atom
P1        23    10.01       0.0
P1        46    10.00       4.1
P1        23     9.99       9.1
P1        46    10.04      20.6
P1        46    10.04      22.7
Pm        46     9.89      33.1
P1        46    10.00      33.9
Cm        23     9.51      34.3
Pm        46     9.87      35.5
Pm        46     9.93      37.7
P1        46    10.38      41.0
P1        46    10.06      42.5

The lowest of them:
P1; a 5.856, b 6.362, c 7.424, α 104.7, β 110.7, γ 105.3
Co 0.935 0.529 0.091
Co 0.999 0.970 0.488
Co 0.858 0.830 0.773
Co 0.485 0.965 0.498
Co 0.141 0.117 0.203
Co 0.566 0.542 0.340
Co 0.424 0.407 0.632
Co 0.284 0.265 0.917
Co 0.937 0.414 0.621
Pb 0.574 0.912 0.021
O 0.912 0.106 0.704
O 0.105 0.857 0.284
O 0.922 0.696 0.550
O 0.504 0.272 0.415
O 0.794 0.548 0.817
O 0.200 0.388 0.136
O 0.628 0.833 0.301
O 0.359 0.131 0.694
O 0.061 0.244 0.427
O 0.213 0.989 0.980
O 0.630 0.382 0.124
O 0.317 0.528 0.835
O 0.500 0.683 0.570
Co has 4 to 6 O at 1.86–2.22 Å; Pb has 3 O at 2.20–2.24 Å.

The lowest states of the two searches for Co10PbO15, in the potential:
group  atoms  Å³/atom  meV/atom
R32       26    10.15       0.0
P1        26    10.14       1.1
P1        52    10.15       2.5
P1        26    10.18       2.6
P1        26    10.13       2.7
P1        26    10.12       3.9
P1        26    10.02       7.2
P1        26    10.02      29.4
P1        26     9.90      30.9
P1        26     9.52      32.9
P1        26     9.94      36.3
P1        26    10.04      39.7

The lowest of them:
R32; a 4.863, b 4.863, c 38.674, α 90.0, β 90.0, γ 120.0
Co 6c 0.667 0.333 0.075
Co 6c 0.667 0.333 0.255
Co 6c 0.333 0.667 0.198
Co 6c 0.333 0.667 0.072
Co 6c 0.667 0.333 0.144
Pb 3a 0.000 0.000 0.000
O 18f 0.324 0.980 0.230
O 18f 0.991 0.674 0.051
O 9e 0.623 0.957 0.167
Co has 6 O at 1.87–2.27 Å; Pb has 6 O at 2.51 Å.

The lowest states of the two searches for Co11PbO16, in the potential:
group  atoms  Å³/atom  meV/atom
P2/m      56     9.86       0.0
Pm        56     9.79       0.3
P21/m     56     9.86       0.4
Pmma      56     9.76       1.8
Pmma      56     9.76       3.6
Cmcm      56     9.76       3.7
Pm        56     9.75       4.6
P2/m      56     9.76       5.6
Pm        56     9.84       6.4
Pm        56     9.84       6.9
P2221     56     9.93       7.3
Cm        56     9.78       7.8

The lowest of them:
P2/m; a 5.737, b 5.734, c 16.775, α 90.0, β 90.7, γ 90.0
Co 4o 0.746 0.250 0.381
Co 1f 0.000 0.500 0.500
Co 1h 0.500 0.500 0.500
Co 2m 0.248 0.000 0.441
Co 2n 0.757 0.500 0.678
Co 2m 0.008 0.000 0.737
Co 2m 0.510 0.000 0.737
Co 2n 0.260 0.500 0.798
Co 4o 0.762 0.256 0.858
Co 1b 0.000 0.500 0.000
Co 1e 0.500 0.500 0.000
Pb 2m 0.262 0.000 0.936
O 2n 0.966 0.500 0.387
O 4o 0.250 0.280 0.505
O 2n 0.526 0.500 0.387
O 2m 0.035 0.000 0.624
O 4o 0.259 0.780 0.732
O 2m 0.474 0.000 0.624
O 4o 0.759 0.778 0.743
O 2n 0.988 0.500 0.864
O 4o 0.231 0.277 0.028
O 2n 0.536 0.500 0.865
O 2m 0.026 0.000 0.151
O 2m 0.448 0.000 0.152
Co has 4 or 6 O at 1.87–2.28 Å (uncounted ones from 2.28); Pb has 4 O at 2.19–2.24 Å.

The lowest states of the two searches for Co12PbO17, in the potential:
group  atoms  Å³/atom  meV/atom
P1        60    10.16       0.0
P1        60    10.05       1.8
P1        60    10.13       4.5
P-1       60     9.95       5.3
P1        60    10.09       6.6
P1        60    10.12       9.8
P1        60    10.18      10.6
P1        60    10.10      11.2
P1        60    10.22      12.1
P1        60    10.11      12.4
P1        60    10.17      12.9
P1        60    10.05      14.6

The lowest of them:
P1; a 5.669, b 9.422, c 11.595, α 87.6, β 83.9, γ 81.9
Co 0.362 0.888 0.155
Co 0.449 0.328 0.353
Co 0.186 0.646 0.732
Co 0.944 0.339 0.362
Co 0.129 0.629 0.449
Co 0.151 0.368 0.648
Co 0.091 0.086 0.971
Co 0.858 0.883 0.158
Co 0.032 0.141 0.223
Co 0.185 0.848 0.868
Co 0.934 0.667 0.027
Co 0.195 0.162 0.518
Co 0.291 0.942 0.402
Co 0.941 0.005 0.694
Co 0.698 0.489 0.183
Co 0.784 0.952 0.400
Co 0.195 0.496 0.191
Co 0.213 0.386 0.928
Co 0.696 0.171 0.526
Co 0.623 0.684 0.328
Co 0.680 0.850 0.868
Co 0.550 0.198 0.087
Co 0.445 0.665 0.025
Co 0.437 0.007 0.696
Pb 0.708 0.343 0.790
Pb 0.647 0.675 0.611
O 0.849 0.087 0.112
O 0.653 0.810 0.033
O 0.162 0.144 0.681
O 0.579 0.895 0.276
O 0.357 0.740 0.451
O 0.922 0.302 0.524
O 0.044 0.573 0.605
O 0.662 0.467 0.351
O 0.153 0.816 0.036
O 0.999 0.266 0.923
O 0.069 0.948 0.276
O 0.910 0.987 0.861
O 0.741 0.192 0.356
O 0.832 0.743 0.444
O 0.980 0.353 0.197
O 0.962 0.713 0.867
O 0.171 0.468 0.354
O 0.411 0.299 0.517
O 0.475 0.360 0.191
O 0.464 0.712 0.866
O 0.282 0.091 0.108
O 0.393 0.987 0.862
O 0.418 0.632 0.190
O 0.661 0.142 0.687
O 0.299 0.446 0.772
O 0.483 0.024 0.524
O 0.715 0.872 0.705
O 0.723 0.533 0.022
O 0.908 0.632 0.191
O 0.502 0.272 0.937
O 0.220 0.192 0.351
O 0.217 0.865 0.705
O 0.216 0.535 0.028
O 0.974 0.024 0.526
Co has 4 to 6 O at 1.77–2.29 Å (uncounted ones from 2.36); Pb has 4 O at 2.11–2.61 Å.
